# Phonons of TeCl4 in DFT: Na2Cu4TeCl8

Calculated with VASP (r²SCAN+rVV10) and phonopy.

## The displacements

| Run | Atom | Displacement (Å) | Energy above the undisplaced cell (meV) | Restoring force over displacement (eV/Å²) | Electronic steps |
| --- | --- | --- | --- | --- | --- |
| 1 | Cl 1 | 0.0000 0.0200 0.0000 | 0.38 | 2.705 | 12 |
| 2 | Cl 1 | −0.0022 −0.0072 −0.0185 | 0.91 | 3.618 | 12 |
| 3 | Cl 1 | −0.0200 0.0000 −0.0000 | 0.44 | 2.429 | 12 |
| 4 | Cl 3 | 0.0000 0.0200 0.0000 | 0.42 | 1.419 | 12 |
| 5 | Cl 3 | −0.0022 −0.0072 −0.0185 | 1.92 | 10.404 | 12 |
| 6 | Cl 3 | −0.0200 0.0000 −0.0000 | 0.71 | 3.030 | 12 |
| 7 | Cl 5 | 0.0000 0.0200 0.0000 | 2.60 | 11.856 | 12 |
| 8 | Cl 5 | −0.0022 −0.0072 −0.0185 | 0.71 | 3.050 | 12 |
| 9 | Cl 5 | −0.0200 0.0000 −0.0000 | 0.59 | 1.300 | 12 |
| 10 | Cl 7 | 0.0000 0.0200 0.0000 | 0.29 | 1.454 | 12 |
| 11 | Cl 7 | −0.0022 −0.0072 −0.0185 | 0.48 | 2.090 | 12 |
| 12 | Cl 7 | −0.0200 0.0000 −0.0000 | 2.14 | 11.048 | 12 |
| 13 | Cl 13 | 0.0000 0.0200 0.0000 | 2.12 | 12.328 | 12 |
| 14 | Cl 13 | −0.0022 −0.0072 −0.0185 | 0.46 | 2.462 | 12 |
| 15 | Cl 13 | −0.0200 0.0000 −0.0000 | 0.34 | 1.364 | 12 |
| 16 | Cl 17 | 0.0000 0.0200 0.0000 | 0.26 | 1.362 | 12 |
| 17 | Cl 17 | −0.0022 −0.0072 −0.0185 | 2.12 | 9.704 | 12 |
| 18 | Cl 17 | −0.0200 0.0000 −0.0000 | 0.49 | 2.147 | 12 |
| 19 | Cl 19 | 0.0000 0.0200 0.0000 | 0.88 | 2.678 | 12 |
| 20 | Cl 19 | −0.0022 −0.0072 −0.0185 | 0.21 | 2.613 | 12 |
| 21 | Cl 19 | −0.0200 0.0000 −0.0000 | 0.25 | 2.994 | 12 |
| 22 | Cl 35 | 0.0000 0.0200 0.0000 | 0.23 | 1.562 | 12 |
| 23 | Cl 35 | −0.0022 −0.0072 −0.0185 | 0.67 | 1.661 | 12 |
| 24 | Cl 35 | −0.0200 0.0000 −0.0000 | 2.27 | 11.910 | 12 |
| 25 | Te 65 | 0.0000 0.0200 0.0000 | 3.00 | 14.473 | 12 |
| 26 | Te 65 | −0.0022 −0.0072 −0.0185 | 2.88 | 15.185 | 12 |
| 27 | Te 65 | −0.0200 0.0000 −0.0000 | 2.91 | 14.924 | 13 |
| 28 | Te 67 | 0.0000 0.0200 0.0000 | 3.26 | 13.917 | 12 |
| 29 | Te 67 | −0.0022 −0.0072 −0.0185 | 2.60 | 14.701 | 12 |
| 30 | Te 67 | −0.0200 0.0000 −0.0000 | 3.14 | 14.675 | 12 |
| 31 | Cl 1 | 0.0000 −0.0200 0.0000 | 0.75 | 2.797 | 12 |
| 32 | Cl 1 | 0.0022 0.0072 0.0185 | 0.55 | 3.586 | 12 |
| 33 | Cl 1 | 0.0200 0.0000 0.0000 | 0.57 | 2.532 | 12 |
| 34 | Cl 3 | 0.0000 −0.0200 0.0000 | 0.17 | 1.429 | 12 |
| 35 | Cl 3 | 0.0022 0.0072 0.0185 | 2.12 | 9.739 | 12 |
| 36 | Cl 3 | 0.0200 0.0000 0.0000 | 0.51 | 2.972 | 12 |
| 37 | Cl 5 | 0.0000 −0.0200 0.0000 | 1.94 | 10.800 | 12 |
| 38 | Cl 5 | 0.0022 0.0072 0.0185 | 0.54 | 3.064 | 12 |
| 39 | Cl 5 | 0.0200 0.0000 0.0000 | −0.04 | 1.316 | 12 |
| 40 | Cl 7 | 0.0000 −0.0200 0.0000 | 0.32 | 1.459 | 12 |
| 41 | Cl 7 | 0.0022 0.0072 0.0185 | 0.40 | 2.142 | 12 |
| 42 | Cl 7 | 0.0200 0.0000 0.0000 | 2.13 | 10.231 | 12 |
| 43 | Cl 13 | 0.0000 −0.0200 0.0000 | 2.61 | 11.245 | 12 |
| 44 | Cl 13 | 0.0022 0.0072 0.0185 | 0.55 | 2.437 | 12 |
| 45 | Cl 13 | 0.0200 0.0000 0.0000 | 0.25 | 1.478 | 12 |
| 46 | Cl 17 | 0.0000 −0.0200 0.0000 | 0.31 | 1.369 | 12 |
| 47 | Cl 17 | 0.0022 0.0072 0.0185 | 1.92 | 10.448 | 12 |
| 48 | Cl 17 | 0.0200 0.0000 0.0000 | 0.39 | 2.161 | 12 |
| 49 | Cl 19 | 0.0000 −0.0200 0.0000 | 0.18 | 2.541 | 12 |
| 50 | Cl 19 | 0.0022 0.0072 0.0185 | 0.87 | 2.705 | 12 |
| 51 | Cl 19 | 0.0200 0.0000 0.0000 | 0.97 | 3.027 | 12 |
| 52 | Cl 35 | 0.0000 −0.0200 0.0000 | 0.42 | 1.553 | 12 |
| 53 | Cl 35 | 0.0022 0.0072 0.0185 | 0.02 | 1.648 | 12 |
| 54 | Cl 35 | 0.0200 0.0000 0.0000 | 2.32 | 11.000 | 12 |
| 55 | Te 65 | 0.0000 −0.0200 0.0000 | 2.63 | 13.615 | 12 |
| 56 | Te 65 | 0.0022 0.0072 0.0185 | 3.06 | 14.469 | 12 |
| 57 | Te 65 | 0.0200 0.0000 0.0000 | 2.94 | 14.257 | 12 |
| 58 | Te 67 | 0.0000 −0.0200 0.0000 | 2.49 | 14.802 | 12 |
| 59 | Te 67 | 0.0022 0.0072 0.0185 | 3.18 | 14.111 | 13 |
| 60 | Te 67 | 0.0200 0.0000 0.0000 | 2.91 | 15.480 | 12 |

## The run that the report quotes

```
DAV:   6    -0.834310944706E+03    0.28708E-02   -0.79241E-03   792   0.161E-01    0.128E+00
DAV:   7    -0.834310936787E+03    0.79188E-05   -0.33683E-03   776   0.946E-02    0.429E-01
DAV:   8    -0.834310999865E+03   -0.63077E-04   -0.67971E-04   816   0.475E-02    0.117E-01
DAV:   9    -0.834311070495E+03   -0.70630E-04   -0.20450E-04   744   0.276E-02    0.549E-02
DAV:  10    -0.834311113100E+03   -0.42605E-04   -0.40696E-05   768   0.112E-02    0.527E-02
DAV:  11    -0.834311103606E+03    0.94941E-05   -0.62909E-06   512   0.535E-03    0.304E-02
DAV:  12    -0.834311105202E+03   -0.15960E-05   -0.76783E-06   512   0.426E-03
   1 F= -.83431111E+03 E0= -.83431111E+03  d E =-.641959E-13
```

```
  FREE ENERGIE OF THE ION-ELECTRON SYSTEM (eV)
  ---------------------------------------------------
  free  energy   TOTEN  =      -834.31110520 eV

  energy  without entropy=     -834.31110520  energy(sigma->0) =     -834.31110520
 POSITION                                       TOTAL-FORCE (eV/Angst)
 -----------------------------------------------------------------------------------
     -7.56316      5.30477     -1.61280        -0.007069      0.009415      0.005089
    -15.93991      0.11161     -1.62946         0.002270      0.010540      0.008638
     -3.37847      7.91111     -5.95737         0.004429     -0.006465     -0.007915
    -11.75522      2.71795     -5.97404         0.006307     -0.006869     -0.005415
     -9.85922     -2.58955     -9.21026         0.015065     -0.016740      0.008921
     -1.48247      2.60361     -9.19359         0.015585     -0.014496      0.007641
    -10.96413      0.08566     -3.28597         0.005025     -0.000331     -0.001137
     -2.58739      5.27882     -3.26931        -0.006809      0.001283      0.003787
     -8.36666     -2.71794    -12.65111         0.004909      0.006059     -0.005931
    -16.74340      2.47522    -12.66777         0.008695      0.005589      0.003883
     -5.80177      5.30477     -5.09760        -0.000898      0.009970     -0.007370
    -14.17852      0.11161     -5.11427         0.016946      0.012070     -0.005006
     -5.82058      0.06160     -5.04501         0.002378      0.015688     -0.008957
    -14.19733      5.25476     -5.06168         0.025362      0.018655     -0.009459
    -12.55134     -0.11161     -8.30653        -0.000740     -0.010111      0.010266
     -4.17460      5.08156     -8.28987        -0.004762     -0.009132      0.006639
     -5.82147      5.01464    -13.25209         0.002265      0.001216      0.006342
    -14.19822     -0.17853    -13.26876         0.003311      0.001457      0.007720
     -8.47732      2.53345     -4.26574        -0.020689     -0.015039     -0.008910
    -16.85406      7.72662     -4.28240         0.005217      0.000068      0.005783
    -10.80877      5.13157    -11.73875         0.002578     -0.015559     -0.008953
     -2.43202     -0.06160    -11.72208         0.002691     -0.015517     -0.008898
     -9.21002      5.37169     -6.57502         0.000243     -0.000198      0.002757
     -0.83328      0.17853     -6.55836         0.002293      0.000042      0.006317
    -13.26436      7.72662     -2.46133         0.037661     -0.021025      0.012450
     -4.88761      2.53345     -2.44466         0.016121     -0.017373      0.009008
    -10.78995     -0.11161    -11.79134         0.005230     -0.009229     -0.005637
     -2.41321      5.08155    -11.77467         0.001125     -0.008945     -0.007818
     -5.08876     -2.53345    -10.94281        -0.018975      0.016616     -0.009324
    -13.46550      2.65971    -10.95947        -0.016709      0.017809     -0.008209
     -4.87104      7.78272     -2.51652         0.015136      0.014275      0.007876
    -13.24779      2.58956     -2.53318         0.016115      0.011141      0.007883
     -9.87580      2.65971     -9.13840         0.018915      0.016030      0.009037
     -1.49905     -2.53345     -9.12173         0.016701      0.017716      0.008654
    -11.86739      7.69428     -5.92746         0.199825      0.004566     -0.046135
     -3.49065      2.50112     -5.91080        -0.007150      0.004769      0.017150
     -8.47883      2.69205    -12.60453        -0.004087     -0.004640      0.015936
    -16.85557     -2.50112    -12.62120        -0.003501     -0.004668      0.016046
     -7.57557     -0.08566     -9.96304        -0.003900     -0.000771      0.003219
    -15.95232      5.10751     -9.97971        -0.002179     -0.000485      0.001699
     -9.14309     -0.17853     -6.82911        -0.002513      0.000386     -0.001903
    -17.51984      5.01463     -6.84578        -0.003925      0.001489     -0.010004
     -9.87429      2.50112     -0.79960         0.002365      0.004643     -0.015625
     -1.49754      7.69428     -0.78294         0.006867      0.004697     -0.015632
     -9.98646      7.91110     -0.75303        -0.005417     -0.006047      0.004810
     -1.60971      2.71794     -0.73636        -0.005053     -0.006095      0.005217
    -13.48207     -2.58956    -10.88762        -0.014863     -0.012658     -0.008779
     -5.10533      2.60361    -10.87095        -0.015868     -0.014664     -0.007838
     -8.49390      7.78271     -4.19388        -0.017372      0.016346     -0.008484
    -16.87064      2.58955     -4.21054        -0.016393      0.024719     -0.007861
    -14.97464     -2.71795     -7.44676         0.038686      0.006751      0.066100
     -6.59790      2.47521     -7.43010        -0.005858      0.006597      0.004461
    -12.53253      5.13157     -8.35912        -0.002586     -0.012449      0.007479
     -4.15579     -0.06160     -8.34246        -0.003142     -0.015129      0.008826
    -10.77754      5.27882     -3.44109        -0.003961      0.001279     -0.001561
     -2.40080      0.08566     -3.42443         0.001473      0.002049     -0.001735
     -7.54435      0.06160     -1.66539        -0.002812      0.015501      0.008933
    -15.92109      5.25476     -1.68205        -0.002181      0.014650      0.009727
     -7.38898      5.10751    -10.11816        -0.000648     -0.000844     -0.001335
    -15.76573     -0.08566    -10.13483         0.005651     -0.000669     -0.003575
    -12.53164      0.17853     -0.15204        -0.001799     -0.001548     -0.006340
     -4.15490      5.37169     -0.13538        -0.003135     -0.001397     -0.006921
     -6.48572     -2.50112     -7.47668         0.000211     -0.004740     -0.015270
    -14.86247      2.69204     -7.49334         0.007500     -0.004483     -0.017047
     -8.60258      5.43216     -4.30618         0.012435     -0.014345      0.000790
    -16.97932      0.23900     -4.32285        -0.004259     -0.040631     -0.007013
    -14.09319      7.59270     -5.27310        -0.301299     -0.027378     -0.010171
     -5.73645      2.39953     -5.25648         0.015197     -0.023009     -0.010002
     -7.62848      2.39953     -1.45392        -0.005211     -0.022201      0.010180
    -16.00523      7.59270     -1.47058        -0.030189     -0.021324     -0.017565
    -10.72463      2.79363    -11.95022         0.008979      0.022096     -0.009082
     -2.34789     -2.39953    -11.93355         0.009007      0.021833     -0.009286
     -5.21401      4.95416    -10.98325         0.002552      0.007856     -0.004932
    -13.59076     -0.23900    -10.99992        -0.011019      0.003456     -0.005665
     -4.23992     -2.39953     -8.13099        -0.001049      0.021433      0.011565
    -12.61667      2.79363     -8.14766        -0.014249      0.019197      0.011374
    -13.13911      0.23900     -2.42088        -0.013072      0.002713      0.007206
     -4.76236      5.43217     -2.40422         0.011904     -0.006553      0.003720
     -9.75054     -0.23900     -9.09795         0.004112      0.013579     -0.004603
     -1.37379      4.95416     -9.08129         0.006002      0.007513      0.010176
 -----------------------------------------------------------------------------------
    total drift:                                0.000278     -0.000055      0.000017
```

## Frequencies at the wave vectors that the supercell holds, in THz

(0.500, 0.500, 0.000): 0.79 0.79 0.84 0.84 0.96 0.96 1.09 1.09 1.19 1.19 1.25 1.25 1.34 1.34 1.42 1.42 1.57 1.57 1.64 1.64 1.67 1.67 1.77 1.77 1.87 1.87 1.91 1.91 1.99 1.99 2.09 2.09 2.14 2.14 2.23 2.23 2.33 2.33 2.36 2.36 2.41 2.41 2.47 2.47 2.80 2.80 2.85 2.85 2.97 2.97 3.09 3.09 3.59 3.59 3.66 3.66 3.75 3.75 3.77 3.77 3.80 3.80 3.82 3.82 3.91 3.91 4.05 4.05 4.08 4.08 4.12 4.12 4.19 4.19 4.36 4.36 4.44 4.44 4.46 4.46 4.55 4.55 4.56 4.56 4.77 4.77 5.09 5.09 5.60 5.60 5.79 5.79 5.80 5.80 6.08 6.08 9.47 9.47 9.68 9.68 9.73 9.73 9.86 9.86 9.94 9.94 10.07 10.07 10.21 10.21 10.26 10.26 10.47 10.47 10.53 10.53 10.71 10.71 11.00 11.00

Further known sources of error: the phonons' missing dipole–dipole term.
